# A pull to the peak of the stress for F2-1: Cs15Na3Nb2V2AsPO24

Its self-consistent runs, the preliminary ones and those for corrections included. Energies and band edges depend on the cutoff and k-points, and different programs and functionals share no zero. A gap that is reported also takes in k-points off these meshes
| Program | Functional | Cutoff (eV) | Cell | Å³/atom | k-points | Energy (eV) | Band edges on its mesh (eV) | Pressure (GPa) | Largest force (eV/Å) |
| --- | --- | --- | --- | --- | --- | --- | --- | --- | --- |
| Our DFT code | r2scan+rvv10 | 500 | Cs15Na3Nb2V2As1P1O24 | 21.009 | 7 | −123986.02276 | 5.1741 9.3240 | 0.002 | 0.0080 |
| Our DFT code | r2scan+rvv10 | 500 | Cs15Na3Nb2V2As1P1O24 | 21.009 | 26 | −123986.02280 | 5.1740 9.3200 | 0.002 | 0.0080 |
| Our DFT code | r2scan+rvv10 | 500 | Cs15Na3Nb2V2As1P1O24 | 21.101 | 10 | −123986.01419 | 5.1413 9.2811 | −0.155 | 0.0007 |
| Our DFT code | r2scan+rvv10 | 500 | Cs15Na3Nb2V2As1P1O24 | 21.312 | 10 | −123985.99359 | 5.0613 9.1860 | −0.506 | 0.0011 |
| Our DFT code | r2scan+rvv10 | 500 | Cs15Na3Nb2V2As1P1O24 | 21.312 | 10 | −123985.99210 | 5.0499 9.1808 | −0.488 | 0.0015 |
| Our DFT code | r2scan+rvv10 | 500 | Cs15Na3Nb2V2As1P1O24 | 21.100 | 10 | −123986.00397 | 5.1335 9.2815 | −0.144 | 0.0016 |
| Our DFT code | r2scan+rvv10 | 500 | Cs15Na3Nb2V2As1P1O24 | 21.100 | 10 | −123986.00124 | 5.1395 9.2816 | −0.165 | 0.0010 |
| Our DFT code | r2scan+rvv10 | 500 | Cs15Na3Nb2V2As1P1O24 | 21.100 | 10 | −123986.00565 | 5.1438 9.2782 | −0.159 | 0.0014 |
| Our DFT code | r2scan+rvv10 | 500 | Cs15Na3Nb2V2As1P1O24 | 21.052 | 10 | −123986.01526 | 5.1650 9.3041 | −0.077 | 0.0012 |
| Our DFT code | r2scan+rvv10 | 500 | Cs15Na3Nb2V2As1P1O24 | 21.055 | 10 | −123986.01526 | 5.1634 9.3033 | −0.081 | 0.0015 |
| Our DFT code | r2scan+rvv10 | 500 | Cs15Na3Nb2V2As1P1O24 | 21.176 | 10 | −123985.94868 | 5.1083 9.2075 | −0.190 | 0.0004 |
| Our DFT code | r2scan+rvv10 | 500 | Cs15Na3Nb2V2As1P1O24 | 21.132 | 10 | −123985.96081 | 5.1187 9.2264 | −0.117 | 0.0021 |
| Our DFT code | r2scan+rvv10 | 500 | Cs15Na3Nb2V2As1P1O24 | 21.134 | 10 | −123985.96092 | 5.1183 9.2249 | −0.120 | 0.0012 |
| Our DFT code | r2scan+rvv10 | 500 | Cs15Na3Nb2V2As1P1O24 | 21.098 | 10 | −123985.99274 | 5.1585 9.2844 | −0.153 | 0.0008 |
| Our DFT code | r2scan+rvv10 | 500 | Cs15Na3Nb2V2As1P1O24 | 21.102 | 10 | −123985.99274 | 5.1568 9.2830 | −0.159 | 0.0018 |
| Our DFT code | r2scan+rvv10 | 500 | Cs15Na3Nb2V2As1P1O24 | 21.146 | 10 | −123985.95636 | 5.1538 9.2625 | −0.226 | 0.0018 |
| Our DFT code | r2scan+rvv10 | 500 | Cs15Na3Nb2V2As1P1O24 | 21.150 | 10 | −123985.95637 | 5.1522 9.2609 | −0.232 | 0.0019 |
| Our DFT code | r2scan+rvv10 | 500 | Cs15Na3Nb2V2As1P1O24 | 21.195 | 10 | −123985.94891 | 5.1006 9.1989 | −0.219 | 0.0005 |
| Our DFT code | r2scan+rvv10 | 500 | Cs15Na3Nb2V2As1P1O24 | 21.149 | 10 | −123985.96078 | 5.1121 9.2184 | −0.145 | 0.0006 |
| Our DFT code | r2scan+rvv10 | 500 | Cs15Na3Nb2V2As1P1O24 | 21.134 | 10 | −123985.96092 | 5.1175 9.2254 | −0.121 | 0.0014 |
| Our DFT code | r2scan+rvv10 | 500 | Cs15Na3Nb2V2As1P1O24 | 21.126 | 10 | −123985.97619 | 5.1542 9.2718 | −0.198 | 0.0017 |
| Our DFT code | r2scan+rvv10 | 500 | Cs15Na3Nb2V2As1P1O24 | 21.172 | 10 | −123985.93348 | 5.1507 9.2484 | −0.263 | 0.0021 |
